# The study of a defect for F2-2: Si4SnPbO12

Its self-consistent runs, the preliminary ones and those for corrections included. Energies and band edges depend on the cutoff and k-points, and different programs and functionals share no zero. A gap that is reported also takes in k-points off these meshes
| Program | Functional | Cutoff (eV) | Cell | Å³/atom | k-points | Energy (eV) | Band edges on its mesh (eV) | Pressure (GPa) | Largest force (eV/Å) |
| --- | --- | --- | --- | --- | --- | --- | --- | --- | --- |
| Our DFT code | r2scan+rvv10 | 500 | Pb1Sn1Si4O12 | 12.290 | 16 | −27340.83276 | 4.6540 7.2716 | −0.234 | 0.0373 |
| Our DFT code | r2scan+rvv10 | 500 | Pb1Sn1Si4O12 | 12.280 | 16 | −27340.83322 | 4.6621 7.3018 | 0.002 | 0.0047 |
| Our DFT code | r2scan+rvv10 | 500 | Pb1Sn1Si4O12 | 12.280 | 54 | −27340.83326 | 4.6547 7.3018 | 0.003 | 0.0047 |
| Our DFT code | r2scan (the frozen core as stored) | 500 | Pb1Sn1Si4O12 | 12.280 | 16 | −27351.19377 | 4.6707 7.3247 | 0.797 | 0.0853 |
| Our DFT code | r2scan (the frozen core as stored) | 500 | Pb1Sn1Si4O12 | 12.280 | 54 | −27351.19382 | 4.6629 7.3247 | 0.798 | 0.0853 |
| Our DFT code | r2scan (the frozen core as stored) | 500 | Pb1Sn1Si4O12 | 12.280 | 54 | −27351.19382 | 4.6629 7.3247 |  |  |
| Our DFT code | hse06 (the frozen core as stored) | 500 | Pb1Sn1Si4O12 | 12.280 | 16 | −27300.94370 | 3.8266 7.6104 |  |  |
| Our DFT code | r2scan (the frozen core as stored) | 500 | Pb1Sn1Si4O12 | 12.280 | 30 | −27351.19384 | 4.6630 7.3247 | 0.798 | 0.0853 |
| VASP | r2scan | 420 | Pb1Sn1Si4O12 | 12.280 | 30 | −231.72506 |  | −1.191 | 0.0622 |
| VASP | r2scan+rvv10 | 420 | Pb1Sn1Si4O12 | 12.280 | 30 | −228.43289 |  | −2.092 | 0.0415 |
| Our DFT code | r2scan | 500 | Pb1Sn1Si4O12 | 12.280 | 16 | −27351.20934 | 4.6734 7.3295 | 0.967 | 0.0514 |
| Our DFT code | r2scan | 500 | Pb1Sn1Si4O12 | 12.280 | 54 | −27351.20938 | 4.6658 7.3295 | 0.968 | 0.0514 |
| Our DFT code | r2scan | 500 | Pb1Sn1Si4O12 | 12.280 | 16 | −27351.20934 | 4.6734 7.3295 |  |  |
| Our DFT code | r2scan | 500 | Pb1Sn1Si4O12 | 12.280 | 24 | −27351.20939 | 4.6658 7.3295 |  |  |
| VASP | r2scan+rvv10 | 420 | Pb1 | 31.126 | 72 | −55.89972 |  | −0.529 | 0.0000 |
| VASP | r2scan+rvv10 | 420 | Si2 | 20.168 | 22 | −17.40455 |  | −0.678 | 0.0000 |
| VASP | r2scan+rvv10 | 420 | Sn2 | 35.394 | 35 | −48.67531 |  | −0.594 | 0.0000 |
| Our DFT code | r2scan+rvv10 (spin) | 500 | Pb4O8 | 13.766 | 16 | −52207.79342 | 7.6969 7.7848 | −1.906 | 0.0289 |
| Our DFT code | r2scan+rvv10 | 500 | Pb4O8 | 13.530 | 26 | −52207.81043 | 7.9953 8.0658 | 0.056 | 0.0278 |
| Our DFT code | r2scan+rvv10 | 500 | Pb4O8 | 13.530 | 100 | −52207.80867 | 8.0199 8.0674 | 0.021 | 0.0286 |
| Our DFT code | r2scan+rvv10 (spin) | 420 | Pb4O8 | 13.530 | 30 | −52205.34794 |  | 8.005 | 0.1603 |
| Our DFT code | r2scan+rvv10 | 420 | Pb4O8 | 13.530 | 30 | −52207.77672 | 7.9958 8.0667 | 0.041 | 0.0271 |
| Our DFT code | r2scan+rvv10 (spin) | 500 | Si3O6 | 12.652 | 19 | −5337.09264 | 2.0017 8.5000 | −0.926 | 0.0252 |
| Our DFT code | r2scan+rvv10 | 500 | Si3O6 | 12.435 | 13 | −5337.10294 | 2.1480 8.7228 | −0.182 | 0.0295 |
| Our DFT code | r2scan+rvv10 | 500 | Si3O6 | 12.435 | 55 | −5337.10296 | 2.1682 8.7228 | −0.182 | 0.0295 |
| Our DFT code | r2scan+rvv10 (spin) | 500 | Sn2O4 | 12.091 | 24 | −14347.62643 | 8.8594 10.6065 | −1.391 | 0.0435 |
| Our DFT code | r2scan+rvv10 | 500 | Sn2O4 | 11.988 | 15 | −14347.62796 | 8.9892 10.8200 | 0.239 | 0.0072 |
| Our DFT code | r2scan+rvv10 | 500 | Sn2O4 | 11.988 | 64 | −14347.62941 | 8.9886 10.8198 | 0.264 | 0.0081 |
| Our DFT code | r2scan+rvv10 (spin) | 500 | Si12Pb12O36 | 15.133 | 6 | −171181.38545 | 5.7863 9.1698 | −1.712 | 0.1285 |
| Our DFT code | r2scan+rvv10 | 500 | Si12Pb12O36 | 14.596 | 4 | −171181.58195 | 6.1975 9.8285 | 0.002 | 0.0160 |
| Our DFT code | r2scan+rvv10 | 500 | Si12Pb12O36 | 14.596 | 18 | −171181.58176 | 6.2659 9.6603 | 0.003 | 0.0160 |

Its other runs
| Program | Run | Functional | Cutoff or basis | Atoms | k-mesh | Charge | Energy (eV) | Levels round the gap (eV) |
| --- | --- | --- | --- | --- | --- | --- | --- | --- |
| VASP | supercell | pbesol | 300 eV | 72 | one point |  | −536.33305 | 2.401 2.450 4.885 5.193 |
| VASP | supercell | pbesol | 300 eV | 71 | one point | +2 | −536.16909 | 2.363 2.433 3.824 4.550 |
| VASP | supercell | pbesol | 300 eV | 71 | one point | +2 | −535.61480 | 2.351 2.405 4.348 4.923 |
| VASP | supercell | pbesol | 300 eV | 71 | one point | +2 | −536.13990 | 2.394 2.467 4.401 4.957 |
| VASP | supercell | pbesol | 300 eV | 71 | one point |  | −526.05174 | 2.378 2.859 4.832 5.120 |
| VASP | supercell | pbesol | 300 eV | 71 | one point |  | −526.05198 | 2.384 2.839 4.831 5.121 |
| VASP | supercell | pbesol | 300 eV | 71 | one point |  | −526.05153 | 2.379 2.840 4.831 5.119 |
| VASP | supercell | pbesol | 300 eV | 71 | one point |  | −528.00383 | 2.854 3.888 4.853 5.175 |
| VASP | supercell | pbesol | 300 eV | 71 | one point | +1 | −532.04028 | 2.483 3.827 4.905 5.237; 2.420 2.539 4.215 4.920 |
| VASP | supercell | pbesol | 300 eV | 71 | one point | +1 | −532.03970 | 2.489 3.828 4.896 5.227; 2.427 2.546 4.214 4.911 |
| VASP | supercell | pbesol | 300 eV | 71 | one point | +1 | −532.04123 | 2.485 3.823 4.897 5.228; 2.425 2.542 4.211 4.912 |
| VASP | supercell | r2scan+rvv10 | 420 eV | 72 | one point |  | −913.68593 | 2.339 2.386 5.401 5.703 |
| VASP | supercell | r2scan+rvv10 | 420 eV | 71 | one point | +2 | −912.82792 | 2.353 2.421 4.874 5.460 |
| VASP | supercell | r2scan+rvv10 | 420 eV | 71 | one point |  | −904.28519 | 2.821 3.952 5.373 5.707 |
| VASP | supercell | r2scan+rvv10 | 420 eV | 71 | one point | +1 | −908.52034 | 2.418 3.787 5.422 5.770; 2.376 2.469 4.550 5.436 |
| VASP | supercell | pbesol | 300 eV | 72 | one point |  | −536.33209 | 2.402 2.450 4.884 5.192 |
